# The filling of voids for S192: CaSm5Po4P3

Its self-consistent runs, the preliminary ones and those for corrections included. Energies and band edges depend on the cutoff and k-points, and different programs and functionals share no zero. More runs aren't shown, and the results use them
| Program | Functional | Cutoff (eV) | Cell | Å³/atom | k-points | Energy (eV) | Pressure (GPa) | Largest force (eV/Å) |
| --- | --- | --- | --- | --- | --- | --- | --- | --- |
| VASP | r2scan+rvv10 (spin, 4f in the core) | 500 | Ca2Sm10P6Po8 | 31.103 | 6 | −880.90409 |  | 0.0548 |
| VASP | r2scan+rvv10 (4f in the core) | 600 | Ca2Sm10P6Po8 | 31.093 | 6 | −880.96275 | 0.024 | 0.0334 |
| VASP | r2scan+rvv10 (4f in the core) | 600 | Ca2Sm10P6Po8 | 31.093 | 20 | −881.00641 | −0.003 | 0.0426 |
| VASP | r2scan+rvv10 (spin) | 500 | H2 | 11.780 | 30 | −6.81535 |  | 0.0908 |
| VASP | r2scan+rvv10 | 600 | H2 | 12.342 | 18 | −6.82594 | −0.005 | 0.0026 |
| VASP | r2scan+rvv10 | 600 | H2 | 92.853 | 18 | −6.81724 | 0.263 | 0.1970 |
| VASP | r2scan+rvv10 | 600 | H2 | 10.009 | 6 | −6.82733 | 0.018 | 0.0161 |
| VASP | r2scan+rvv10 | 600 | H2 | 14.231 | 22 | −6.82503 | 0.002 | 0.0010 |
| VASP | r2scan+rvv10 | 600 | H2 | 11.575 | 18 | −6.82564 | −0.002 | 0.0021 |
